# Thermal expansion and heat capacity: Cs6KTlZn6Au4Cl24, polymorph F3

The nominal charges in Cs6KTlZn6Au4Cl24 are Cs +1, K +1, Tl +1, Zn +2, Au +1 and Cl -1.

Thermal expansion and heat capacity of polymorph F3, from harmonic phonons in the learned potential
Polymorph F3 is an ensemble of orderings, and the values are those of ordering S3 (P1, 42 atoms) alone. It stands for 94% of the weight at 300 K, which is its own and that of any other orderings that weren't calculated and are assigned to it. It is periodic, so disorder among the sites isn't included.
| At 300 K | Value | Error bar | The bar covers |
| --- | --- | --- | --- |
| Volume expansion, first order (10⁻⁶/K) | 119.8 | ±12.1 | supercell, mesh and strain; the two theories |
| Volume expansion, quasi-harmonic over volume (10⁻⁶/K) | 107.8 | ±12.7 | the two theories; the fit's range |
| Grüneisen parameter, αBV/Cv | 1.05 | ±0.11 | supercell, mesh and strain; the two theories |
| Cp (J/(K mol of atoms)) | 24.81 | ±0.24 | supercell, mesh and strain; the expansion's bar |
| Vibrational entropy (J/(K mol of atoms)) | 44.72 | ±0.05 | supercell, mesh and strain |
| Static bulk modulus (GPa) | 11.5 | ±0.1 | supercell, mesh and strain |
| Bulk modulus, quasi-harmonic over volume (GPa) | 9.5 | ±0.2 | the fit's range |
| Cp (J/(g K)) | 0.339 | ±0.003 | supercell, mesh and strain; the expansion's bar |
| Debye temperature of the hot limit, from the mean square frequency (K) | 312 | not calculated | nothing |

Linear expansion of ordering S3 at 300 K, to first order (10⁻⁶/K)
| Run | Along a | Along b | Along c | Least principal value | Middle | Greatest |
| --- | --- | --- | --- | --- | --- | --- |
| Main | 27.4 | 64.1 | 31.6 | 11.9 | 30.7 | 77.2 |
| Repeated with other settings | 27.4 | 70.3 | 28.9 | 8.8 | 27.7 | 85.3 |

Against temperature
| T (K) | Volume expansion, first order (10⁻⁶/K) | Volume expansion, quasi-harmonic over volume (10⁻⁶/K) | Cp, first order (J/(g K)) | Bulk modulus, quasi-harmonic over volume (GPa) |
| --- | --- | --- | --- | --- |
| 100 | 105.4 | 94.8 | 0.252 | 10.6 |
| 200 | 117.0 | 105.9 | 0.316 | 10.0 |
| 300 | 119.8 | 107.8 | 0.339 | 9.5 |
| 400 | 120.8 | 107.1 | 0.352 | 9.1 |

Sources of the error bar on the first-order volume expansion of ordering S3, added in quadrature
| Source | Arithmetic | Change (10⁻⁶/K) |
| --- | --- | --- |
| supercell, mesh and strain | 121.79 − 119.76 | 2.03 |
| the two theories | 107.79 − 119.76 | −11.97 |

Limits and warnings
Ordering F3-2's thermal expansion couldn't be calculated. To first order, warming to 300 K would strain it by 1.3% in the mean and 4.6% along one direction, and that theory is used only up to 1.7% and 3%. On the 8×8×6 mesh that gives the expansion, which can miss softer modes between its points, its lowest interpolated branch reaches 0.08i THz, and so soft a branch can make the strains from warming far too large.
No bar covers anharmonicity beyond the quasi-harmonic level or the functional's error.
With the force constants interpolated between the supercell's own wave vectors, ordering S3 has imaginary modes down to 0.09i THz, which are left out of any sum that meets them. At q = (0, 1/5, 0) in the conventional cell's reciprocal axes, interpolation gives 0.09i THz, and a supercell that holds that wave vector gives 0.18 THz. So that mode is an artefact of the interpolation.
In ordering S3 53% of the rms force at 600 K isn't harmonic, so its values at that temperature and above are rough.
For Tl in ordering S3 48% of the rms force isn't harmonic at 300 K, so that element's motion is rough from there.
No separate long-range electric term is added to the phonons, so the splitting of longitudinal from transverse optical modes is missing at Γ and rough near it.
Values above room temperature assume that the phase survives.

Wall time and hardware
The relaxation and the phonons at rest, under strain and at each volume, with their tests, in the learned potential, for ordering S3 (42 atoms in the cell): 13 s on one H100 and 20 CPU cores, both shared with up to five other calculations.
The relaxation and the phonons at rest, under strain and at each volume, with their tests, in the learned potential, for ordering F3-2 (42 atoms in the cell): 13 s on one H100 and 20 CPU cores, both shared with up to five other calculations.
